# A search for the first reaction for S5: MgAlAt5

Its self-consistent runs, the preliminary ones and those for corrections included. Energies and band edges depend on the cutoff and k-points, and different programs and functionals share no zero
| Program | Functional | Cutoff (eV) | Cell | Å³/atom | k-points | Energy (eV) | Pressure (GPa) | Largest force (eV/Å) |
| --- | --- | --- | --- | --- | --- | --- | --- | --- |
| VASP | r2scan+rvv10 (spin) | 500 | Mg1At2 | 39.475 | 12 | −125.32562 |  | 0.1797 |
| VASP | r2scan+rvv10 | 600 | Mg1At2 | 37.352 | 7 | −125.35246 | 0.014 | 0.0032 |
| VASP | r2scan+rvv10 | 600 | Mg1At2 | 37.352 | 31 | −125.35911 | −0.009 | 0.0014 |
| VASP | r2scan+rvv10 (spin) | 500 | Mg2Al4At16 | 46.344 | 4 | −995.69865 |  | 0.2556 |
| VASP | r2scan+rvv10 | 600 | Mg2Al4At16 | 42.447 | 3 | −995.94344 | −0.004 | 0.0314 |
| VASP | r2scan+rvv10 | 600 | Mg2Al4At16 | 42.228 | 3 | −995.88819 | 0.046 | 0.0269 |
| VASP | r2scan+rvv10 | 600 | Mg2Al4At16 | 42.228 | 9 | −996.05819 | 0.062 | 0.0402 |
| VASP | r2scan+rvv10 (spin) | 500 | Mg1At2 | 39.532 | 8 | −125.32831 |  | 0.1940 |
| VASP | r2scan+rvv10 | 600 | Mg1At2 | 38.584 | 8 | −125.30345 | 0.011 | 0.0401 |
| VASP | r2scan+rvv10 | 600 | Mg1At2 | 38.584 | 28 | −125.35005 | −0.210 | 0.0648 |
| VASP | r2scan+rvv10 (spin) | 500 | Ba4F10 | 16.908 | 8 | −188.24522 |  | 0.0803 |
| VASP | r2scan+rvv10 (spin) | 600 | Ba4F10 | 16.628 | 12 | −188.27630 | −0.019 | 0.0041 |
| VASP | r2scan+rvv10 | 500 | Ba4F10 | 16.628 | 17 | −187.78180 |  | 0.1494 |
| VASP | r2scan+rvv10 (spin) | 500 | Ba4F10 | 16.628 | 17 | −188.26484 |  | 0.0253 |
| VASP | r2scan+rvv10 (spin) | 500 | Ba4F10 | 16.628 | 17 | −187.78176 |  | 0.1479 |
| VASP | r2scan+rvv10 (spin) | 500 | Ba4F10 | 16.628 | 17 | −188.26003 |  | 0.0347 |
| VASP | r2scan+rvv10 (spin) | 500 | Ba4F10 | 16.628 | 17 | −188.25931 |  | 0.0370 |
| VASP | r2scan+rvv10 (spin) | 500 | Ba4F10 | 16.628 | 17 | −188.09513 |  | 0.1722 |
| VASP | r2scan+rvv10 (spin) | 500 | Ba8F20 | 16.628 | 12 | −376.52258 |  | 0.0342 |
| VASP | r2scan+rvv10 (spin) | 600 | Ba4F10 | 16.628 | 42 | −188.26667 | −0.035 | 0.0606 |
| VASP | r2scan+rvv10 (spin) | 500 | Ba1F2 | 19.762 | 10 | −45.63153 |  | 0.0000 |
| VASP | r2scan+rvv10 | 600 | Ba1F2 | 19.520 | 8 | −45.62520 | 0.014 | 0.0000 |
| VASP | r2scan+rvv10 | 600 | Ba1F2 | 19.520 | 20 | −45.62528 | −0.003 | 0.0000 |
| VASP | r2scan+rvv10 (spin) | 500 | Ba4F8 | 17.914 | 10 | −182.44329 |  | 0.0223 |
| VASP | r2scan+rvv10 | 600 | Ba4F8 | 17.558 | 8 | −182.44201 | 0.010 | 0.0231 |
| VASP | r2scan+rvv10 | 600 | Ba4F8 | 17.558 | 28 | −182.44258 | −0.004 | 0.0231 |
| VASP | r2scan+rvv10 (spin) | 500 | Ba2F4 | 17.015 | 10 | −90.81487 |  | 0.0000 |
| VASP | r2scan+rvv10 | 600 | Ba2F4 | 16.470 | 8 | −90.82953 | 0.026 | 0.0000 |
| VASP | r2scan+rvv10 | 600 | Ba2F4 | 16.470 | 24 | −90.82941 | −0.010 | 0.0000 |
| VASP | r2scan+rvv10 (spin) | 500 | Al2F6 | 10.828 | 13 | −61.48663 |  | 0.0070 |
| VASP | r2scan+rvv10 | 600 | Al2F6 | 10.349 | 10 | −61.48807 | 0.080 | 0.0012 |
| VASP | r2scan+rvv10 | 600 | Al2F6 | 10.349 | 40 | −61.48835 | 0.126 | 0.0000 |
| VASP | r2scan+rvv10 (spin) | 500 | Ba2Al4At16 | 51.836 | 4 | −1047.75366 |  | 0.1573 |
| VASP | r2scan+rvv10 | 600 | Ba2Al4At16 | 47.683 | 3 | −1048.01570 | −0.001 | 0.0366 |
| VASP | r2scan+rvv10 | 600 | Ba2Al4At16 | 47.683 | 10 | −1048.05096 | −0.076 | 0.0352 |
| VASP | r2scan+rvv10 (spin) | 500 | Mg2F4 | 10.794 | 15 | −42.63151 |  | 0.0286 |
| VASP | r2scan+rvv10 | 600 | Mg2F4 | 10.663 | 12 | −42.62252 | −0.068 | 0.0003 |
| VASP | r2scan+rvv10 | 600 | Mg2F4 | 10.663 | 42 | −42.62253 | −0.066 | 0.0005 |
| VASP | r2scan+rvv10 (spin) | 500 | Ba4Mg2At12 | 44.048 | 5 | −855.59757 |  | 0.1554 |
| VASP | r2scan+rvv10 | 600 | Ba4Mg2At12 | 43.430 | 4 | −855.67275 | −0.017 | 0.0185 |
| VASP | r2scan+rvv10 | 600 | Ba4Mg2At12 | 43.430 | 14 | −855.73304 | −0.065 | 0.0206 |
| VASP | r2scan+rvv10 (spin) | 500 | Ba1Mg2At6 | 44.802 | 7 | −401.20792 |  | 0.1466 |
| VASP | r2scan+rvv10 | 600 | Ba1Mg2At6 | 43.788 | 4 | −401.24174 | −0.012 | 0.0091 |
| VASP | r2scan+rvv10 | 600 | Ba1Mg2At6 | 43.788 | 13 | −401.27078 | −0.033 | 0.0077 |
| VASP | r2scan+rvv10 (spin) | 500 | Ba1At2 | 51.354 | 4 | −151.14103 |  | 0.0000 |
| VASP | r2scan+rvv10 | 600 | Ba1At2 | 50.590 | 4 | −151.14748 | 0.000 | 0.0000 |
| VASP | r2scan+rvv10 | 600 | Ba1At2 | 50.590 | 10 | −151.15004 | −0.029 | 0.0000 |
